# A search for the first reaction for S1: Ba5VSe4N2

Its self-consistent runs, the preliminary ones and those for corrections included. Energies and band edges depend on the cutoff and k-points, and different programs and functionals share no zero
| Program | Functional | Cutoff (eV) | Cell | Å³/atom | k-points | Energy (eV) | Pressure (GPa) | Largest force (eV/Å) |
| --- | --- | --- | --- | --- | --- | --- | --- | --- |
| VASP | r2scan+rvv10 (spin) | 500 | Ba1Se1 | 36.534 | 8 | −46.29501 |  | 0.0000 |
| VASP | r2scan+rvv10 | 600 | Ba1Se1 | 36.180 | 8 | −46.29848 | −0.009 | 0.0000 |
| VASP | r2scan+rvv10 | 600 | Ba1Se1 | 36.180 | 20 | −46.30319 | −0.024 | 0.0000 |
| VASP | r2scan+rvv10 (spin) | 500 | V1N1 | 8.549 | 32 | −27.64671 |  | 0.0000 |
| VASP | r2scan+rvv10 | 600 | V1N1 | 8.445 | 96 | −27.66914 | −0.159 | 0.0000 |
| VASP | r2scan+rvv10 (spin) | 500 | V1N1 | 8.445 | 192 | −27.64930 |  | 0.0000 |
| VASP | r2scan+rvv10 | 500 | V1N1 | 8.445 | 192 | −27.64930 |  | 0.0000 |
| VASP | r2scan+rvv10 (spin) | 500 | V2N2 | 8.445 | 256 | −55.29806 |  | 0.0007 |
| VASP | r2scan+rvv10 (spin) | 500 | V2N2 | 8.445 | 96 | −55.29824 |  | 0.0000 |
| VASP | r2scan+rvv10 (spin) | 500 | V2N2 | 8.445 | 228 | −55.29691 |  | 0.0009 |
| VASP | r2scan+rvv10 | 600 | V1N1 | 8.445 | 462 | −27.66888 | −0.023 | 0.0000 |
| VASP | r2scan+rvv10 (spin) | 500 | Ba8V4N12 | 18.738 | 7 | −422.29680 |  | 0.2731 |
| VASP | r2scan+rvv10 | 600 | Ba8V4N12 | 18.215 | 6 | −422.48759 | 0.034 | 0.0255 |
| VASP | r2scan+rvv10 | 600 | Ba8V4N12 | 18.215 | 15 | −422.50160 | 0.044 | 0.0200 |
| VASP | r2scan+rvv10 (spin) | 500 | V1N1 | 8.681 | 20 | −27.23704 |  | 0.0000 |
| VASP | r2scan+rvv10 (spin) | 600 | V1N1 | 8.552 | 47 | −27.27027 | 0.491 | 0.0000 |
| VASP | r2scan+rvv10 (spin) | 600 | V1N1 | 8.553 | 47 | −27.27023 | 0.419 | 0.0000 |
| VASP | r2scan+rvv10 | 500 | V1N1 | 8.552 | 84 | −27.24618 |  | 0.0000 |
| VASP | r2scan+rvv10 (spin) | 500 | V1N1 | 8.552 | 84 | −27.24618 |  | 0.0000 |
| VASP | r2scan+rvv10 (spin) | 500 | V1N1 | 8.552 | 84 | −27.24218 |  | 0.0000 |
| VASP | r2scan+rvv10 (spin) | 500 | V2N2 | 8.552 | 144 | −54.69642 |  | 0.0000 |
| VASP | r2scan+rvv10 (spin) | 500 | V1N1 | 8.552 | 104 | −27.24408 |  | 0.0000 |
| VASP | r2scan+rvv10 (spin) | 500 | V2N2 | 8.552 | 144 | −54.69268 |  | 0.0000 |
| VASP | r2scan+rvv10 (spin) | 600 | V2N2 | 8.845 | 32 | −54.79830 | 0.096 | 0.0000 |
| VASP | r2scan+rvv10 (spin) | 600 | V2N2 | 8.845 | 275 | −54.79464 | 0.439 | 0.0000 |
| VASP | r2scan+rvv10 (spin) | 500 | K6Br10 | 39.671 | 6 | −202.34572 |  | 0.1229 |
| VASP | r2scan+rvv10 | 600 | K6Br10 | 35.283 | 6 | −202.64459 | 0.024 | 0.0553 |
| VASP | r2scan+rvv10 | 600 | K6Br10 | 35.375 | 6 | −202.74054 | 0.011 | 0.0157 |
| VASP | r2scan+rvv10 | 600 | K6Br10 | 35.375 | 19 | −202.74643 | 0.013 | 0.0232 |
| VASP | r2scan+rvv10 (spin) | 500 | K6Br5 | 40.736 | 8 | −133.58860 |  | 0.1427 |
| VASP | r2scan+rvv10 (spin) | 600 | K6Br5 | 38.320 | 10 | −133.70666 | 0.009 | 0.0025 |
| VASP | r2scan+rvv10 | 500 | K6Br5 | 38.320 | 10 | −133.48315 |  | 0.0449 |
| VASP | r2scan+rvv10 (spin) | 500 | K6Br5 | 38.320 | 10 | −133.69508 |  | 0.0049 |
| VASP | r2scan+rvv10 (spin) | 600 | K6Br5 | 38.320 | 22 | −133.70632 | 0.015 | 0.0037 |
| VASP | r2scan+rvv10 (spin) | 600 | K6Br5 | 38.320 | 39 | −133.70634 | 0.014 | 0.0037 |
| VASP | r2scan+rvv10 (spin) | 500 | K1Br1 | 36.099 | 8 | −25.18646 |  | 0.0000 |
| VASP | r2scan+rvv10 | 600 | K1Br1 | 34.927 | 8 | −25.19224 | 0.014 | 0.0000 |
| VASP | r2scan+rvv10 | 600 | K1Br1 | 34.927 | 20 | −25.19265 | 0.019 | 0.0000 |
| VASP | r2scan+rvv10 (spin) | 500 | K2Br2 | 36.709 | 12 | −50.25980 |  | 0.0030 |
| VASP | r2scan+rvv10 | 600 | K2Br2 | 34.938 | 9 | −50.27978 | 0.039 | 0.0009 |
| VASP | r2scan+rvv10 | 600 | K2Br2 | 34.938 | 32 | −50.28071 | 0.051 | 0.0008 |
| VASP | r2scan+rvv10 (spin) | 500 | K4Br4 | 36.502 | 9 | −100.52627 |  | 0.0169 |
| VASP | r2scan+rvv10 | 600 | K4Br4 | 34.962 | 6 | −100.55954 | 0.033 | 0.0024 |
| VASP | r2scan+rvv10 | 600 | K4Br4 | 34.962 | 20 | −100.56140 | 0.039 | 0.0023 |
| VASP | r2scan+rvv10 (spin) | 500 | K2Se1 | 37.683 | 8 | −34.35633 |  | 0.0000 |
| VASP | r2scan+rvv10 | 600 | K2Se1 | 36.934 | 4 | −34.35852 | 0.007 | 0.0000 |
| VASP | r2scan+rvv10 | 600 | K2Se1 | 36.934 | 16 | −34.36234 | 0.018 | 0.0000 |
| VASP | r2scan+rvv10 (spin) | 500 | K6Ba1Br8 | 39.285 | 3 | −211.67829 |  | 0.0141 |
| VASP | r2scan+rvv10 | 600 | K6Ba1Br8 | 37.834 | 3 | −211.72356 | 0.016 | 0.0014 |
| VASP | r2scan+rvv10 | 600 | K6Ba1Br8 | 37.834 | 8 | −211.72659 | 0.021 | 0.0023 |
| VASP | r2scan+rvv10 (spin) | 500 | K16V16N32 | 16.206 | 4 | −733.27592 |  | 0.1684 |
| VASP | r2scan+rvv10 | 600 | K16V16N32 | 15.463 | 3 | −734.01189 | −0.003 | 0.0123 |
| VASP | r2scan+rvv10 (spin) | 500 | K16V16N32 | 15.463 | 4 | −733.70858 |  | 0.0221 |
| VASP | r2scan+rvv10 | 500 | K16V16N32 | 15.463 | 4 | −733.70856 |  | 0.0212 |
| VASP | r2scan+rvv10 | 600 | K16V16N32 | 15.463 | 12 | −734.09317 | −0.085 | 0.0165 |
